# HSE06 under pressure for S1: CsRbAgBrF2

Its self-consistent runs, the preliminary ones and those for corrections included. Energies and band edges depend on the cutoff and k-points, and different programs and functionals share no zero. A gap that is reported also takes in k-points off these meshes
| Program | Functional | Cutoff (eV) | Cell | Å³/atom | k-points | Energy (eV) | Band edges on its mesh (eV) | Pressure (GPa) | Largest force (eV/Å) |
| --- | --- | --- | --- | --- | --- | --- | --- | --- | --- |
| Our DFT code | r2scan+rvv10 | 500 | Cs2Rb2Ag2Br2F4 | 24.912 | 32 | −41958.39277 | 4.8627 7.7967 | −0.077 | 0.0015 |
| Our DFT code | r2scan+rvv10 | 500 | Cs2Rb2Ag2Br2F4 | 25.162 | 32 | −41958.38777 | 4.7584 7.6856 | −0.290 | 0.0016 |
| Our DFT code | r2scan+rvv10 | 500 | Cs2Rb2Ag2Br2F4 | 25.162 | 32 | −41958.38681 | 4.7250 7.6652 | −0.388 | 0.0014 |
| Our DFT code | r2scan+rvv10 | 500 | Cs2Rb2Ag2Br2F4 | 25.162 | 32 | −41958.38797 | 4.7633 7.6712 | −0.324 | 0.0006 |
| Our DFT code | r2scan+rvv10 | 500 | Cs2Rb2Ag2Br2F4 | 24.419 | 32 | −41958.38679 | 5.0717 8.0393 | 0.431 | 0.0009 |
| Our DFT code | r2scan+rvv10 | 500 | Cs2Rb2Ag2Br2F4 | 25.415 | 32 | −41958.38087 | 4.6580 7.5605 | −0.535 | 0.0019 |
| Our DFT code | r2scan+rvv10 | 500 | Cs2Rb2Ag2Br2F4 | 24.419 | 32 | −41958.38687 | 5.0685 8.0390 | 0.425 | 0.0009 |
| Our DFT code | r2scan+rvv10 | 500 | Cs2Rb2Ag2Br2F4 | 25.415 | 32 | −41958.38085 | 4.6600 7.5604 | −0.531 | 0.0010 |
| Our DFT code | hse06 | 500 | Cs2Rb2Ag2Br2F4 | 24.912 | 16 | −41893.02328 | 4.2469 8.1204 |  |  |
| Our DFT code | r2scan+rvv10 | 500 | Cs2Rb2Ag2Br2F4 | 24.419 | 12 | −41958.38667 | 5.0686 8.0390 |  |  |
| Our DFT code | r2scan+rvv10 | 500 | Cs2Rb2Ag2Br2F4 | 24.912 | 12 | −41958.39255 | 4.8628 7.7967 |  |  |
| Our DFT code | r2scan+rvv10 | 500 | Cs2Rb2Ag2Br2F4 | 25.415 | 12 | −41958.38066 | 4.6600 7.5604 |  |  |
| Our DFT code | hse06 | 500 | Cs2Rb2Ag2Br2F4 | 24.419 | 16 | −41892.94867 | 4.4570 8.3608 |  |  |
| Our DFT code | hse06 | 500 | Cs2Rb2Ag2Br2F4 | 24.912 | 16 | −41893.02335 | 4.2524 8.1230 |  |  |
| Our DFT code | hse06 | 500 | Cs2Rb2Ag2Br2F4 | 25.415 | 16 | −41893.07958 | 4.0508 7.8906 |  |  |
